# Local structure and the atoms' vibrations: Ce2Zn3Te4F6, polymorph S8

The nominal charges in Ce2Zn3Te4F6 are Ce +4, Zn +2, Te -2 and F -1.

Local structure and the atoms' vibrations of polymorph S8: near contacts, from the learned potential's harmonic phonons
| Pair | Contacts in the primitive cell | Mean length (Å) | Static variance (Å²) | Thermal σ² at 20 K (Å²) | At 300 K | Range of lengths (Å) | Range of σ² at 300 K |
| --- | --- | --- | --- | --- | --- | --- | --- |
| F–F | 72 | 2.835 | 0.0394 | 0.0067 | 0.0144 | 2.533 to 3.191 | 0.0087 to 0.0216 |
| Zn–F | 5 | 2.098 | 0.0007 | 0.0047 | 0.0110 | 2.063 to 2.125 | 0.0079 to 0.0143 |
| Te–F | 9 | 3.294 | 0.0101 | 0.0050 | 0.0167 | 3.087 to 3.385 | 0.0135 to 0.0195 |
| Ce–F | 64 | 2.425 | 0.0033 | 0.0037 | 0.0074 | 2.266 to 2.564 | 0.0043 to 0.0140 |
| Zn–Te | 43 | 2.648 | 0.0024 | 0.0024 | 0.0068 | 2.580 to 2.780 | 0.0048 to 0.0148 |
| Te–Te | 5 | 2.852 | 0.0157 | 0.0019 | 0.0071 | 2.746 to 3.080 | 0.0034 to 0.0148 |

The atoms' vibrations in S8, where β is the reduced partition function ratio for a nominal isotope one unit heavier than the element's mean mass
| Element | Kinetic energy at 300 K (meV) | Mean force constant (N/m) | 1000 ln β per mass unit at 300 K | At 600 K |
| --- | --- | --- | --- | --- |
| F | 44.45 | 89 | 10.96 | 2.82 |
| Zn | 40.44 | 87 | 0.97 | 0.24 |
| Te | 39.87 | 112 | 0.33 | 0.08 |
| Ce | 40.75 | 225 | 0.54 | 0.14 |

Limits and warnings
The motion is harmonic, so the peaks are symmetric. These values have no error bar of their own.
The potential has no spins, so magnetic order, its heat capacity and its coupling to the lattice are left out.
For Zn in S8 47% of the rms force isn't harmonic at 600 K, so that element's motion is rough from there.
No separate long-range electric term is added to the phonons, so the splitting of longitudinal from transverse optical modes is missing at Γ and rough near it.
The Te–F shell has no clear end, as the next distance after 3.385 Å is 3.475 Å.
A shell ends at the widest gap in its distances that begins within 1.35 times the shortest. For loose contacts a small change of structure can move that end far, so their counts and means can't be compared between polymorphs. The F–F contacts stop at 3.191 Å, and the next is at 3.354 Å. The Te–F contacts stop at 3.385 Å, and the next is at 3.475 Å.

Wall time and hardware
The phonons, the pair distributions and the neutron spectra together, in the learned potential, for S8 (60 atoms in the cell): 81 s on one H100 and 20 CPU cores, both shared with up to five other calculations.
